# Local structure and the atoms' vibrations: Y2V4Cu3O16, polymorph S3

The nominal charges in Y2V4Cu3O16 are Y +3, V +5, Cu +2 and O -2.

Local structure and the atoms' vibrations of polymorph S3: near contacts, from the learned potential's harmonic phonons
| Pair | Contacts in the primitive cell | Mean length (Å) | Static variance (Å²) | Thermal σ² at 20 K (Å²) | At 300 K | Range of lengths (Å) | Range of σ² at 300 K |
| --- | --- | --- | --- | --- | --- | --- | --- |
| V–O | 32 | 1.725 | 0.0010 | 0.0018 | 0.0020 | 1.642 to 1.776 | 0.0016 to 0.0023 |
| Cu–O | 27 | 1.981 | 0.0054 | 0.0035 | 0.0070 | 1.872 to 2.129 | 0.0030 to 0.0229 |
| Y–O | 32 | 2.353 | 0.0017 | 0.0035 | 0.0063 | 2.290 to 2.442 | 0.0047 to 0.0080 |

The atoms' vibrations in S3, where β is the reduced partition function ratio for a nominal isotope one unit heavier than the element's mean mass
| Element | Kinetic energy at 300 K (meV) | Mean force constant (N/m) | 1000 ln β per mass unit at 300 K | At 600 K |
| --- | --- | --- | --- | --- |
| O | 55.05 | 241 | 37.02 | 10.34 |
| V | 53.85 | 724 | 11.22 | 3.17 |
| Cu | 42.24 | 184 | 2.08 | 0.54 |
| Y | 41.59 | 205 | 1.21 | 0.31 |

Limits and warnings
The motion is harmonic, so the peaks are symmetric. These values have no error bar of their own.
The potential has no spins, so magnetic order, its heat capacity and its coupling to the lattice are left out.
For Cu in S3 45% of the rms force isn't harmonic at 300 K, so that element's motion is rough from there.
No separate long-range electric term is added to the phonons, so the splitting of longitudinal from transverse optical modes is missing at Γ and rough near it.

Wall time and hardware
The phonons, the pair distributions and the neutron spectra together, in the learned potential, for S3 (50 atoms in the cell): 121 s on one H100 and 20 CPU cores, both shared with up to five other calculations.
